# Thermal expansion and heat capacity: Ce2CuSi3S9F, polymorph S76

The nominal charges in Ce2CuSi3S9F are Ce +3, Cu +1, Si +4, S -2 and F -1.

Thermal expansion and heat capacity of polymorph S76, from harmonic phonons in the learned potential
| At 300 K | Value | Error bar | The bar covers |
| --- | --- | --- | --- |
| Volume expansion, first order (10⁻⁶/K) | 36.5 | ±7.1 | supercell, mesh and strain; the two theories |
| Volume expansion, quasi-harmonic over volume (10⁻⁶/K) | 30.4 | ±10.0 | the two theories; the fit's range |
| Grüneisen parameter, αBV/Cv | 0.89 | ±0.17 | supercell, mesh and strain; the two theories |
| Cp (J/(K mol of atoms)) | 21.71 | ±0.22 | supercell, mesh and strain; the expansion's bar |
| Vibrational entropy (J/(K mol of atoms)) | 28.50 | ±0.01 | supercell, mesh and strain |
| Static bulk modulus (GPa) | 39.2 | ±0.1 | supercell, mesh and strain |
| Bulk modulus, quasi-harmonic over volume (GPa) | 37.6 | ±2.7 | the fit's range |
| Cp (J/(g K)) | 0.472 | ±0.005 | supercell, mesh and strain; the expansion's bar |
| Debye temperature of the hot limit, from the mean square frequency (K) | 605 | not calculated | nothing |

Linear expansion of S76 at 300 K, to first order (10⁻⁶/K)
| Run | Along a | Along b | Along c | Least principal value | Middle | Greatest |
| --- | --- | --- | --- | --- | --- | --- |
| Main | 29.6 | −0.8 | 18.8 | −21.2 | 0.7 | 57.1 |
| Repeated with other settings | 26.0 | 0.8 | 12.7 | −13.3 | 1.5 | 44.6 |

Against temperature
| T (K) | Volume expansion, first order (10⁻⁶/K) | Volume expansion, quasi-harmonic over volume (10⁻⁶/K) | Cp, first order (J/(g K)) | Bulk modulus, quasi-harmonic over volume (GPa) |
| --- | --- | --- | --- | --- |
| 100 | 25.4 | 20.0 | 0.265 | 38.6 |
| 200 | 33.5 | 27.4 | 0.406 | 38.1 |
| 300 | 36.5 | 30.4 | 0.472 | 37.6 |
| 400 | 37.9 | 32.0 | 0.507 | 37.1 |

Sources of the error bar on the first-order volume expansion of S76, added in quadrature
| Source | Arithmetic | Change (10⁻⁶/K) |
| --- | --- | --- |
| supercell, mesh and strain | 32.83 − 36.55 | −3.72 |
| the two theories | 30.45 − 36.55 | −6.10 |

Limits and warnings
No bar covers anharmonicity beyond the quasi-harmonic level or the functional's error.
The potential has no spins, so magnetic order, its heat capacity and its coupling to the lattice are left out.
For Cu in S76 41% of the rms force isn't harmonic at 300 K, so that element's motion is rough from there.
No separate long-range electric term is added to the phonons, so the splitting of longitudinal from transverse optical modes is missing at Γ and rough near it.
Values above room temperature assume that the phase survives.

Wall time and hardware
The relaxation and the phonons at rest, under strain and at each volume, with their tests, in the learned potential, for S76 (16 atoms in the cell): 96 s on one H100 and 20 CPU cores, both shared with up to five other calculations.


The route over volume fits a parabola to the phonons' free energy and entropy. On the same volumes, other polynomials give:
| T (K) | Fit | Volume expansion (10⁻⁶/K) | Bulk modulus (GPa) |
| --- | --- | --- | --- |
| 300 | Parabola, as above | 30.4 | 37.6 |
| 300 | Cubic | 29.8 | 41.4 |
| 300 | Quartic | 32.3 | 40.6 |
| 400 | Parabola, as above | 32.0 | 37.1 |
| 400 | Cubic | 28.5 | 43.4 |
| 400 | Quartic | 29.7 | 44.3 |
So these quasi-harmonic values hang on the fit's order, which no bar covers. The higher orders also follow the noise more, so they
  don't replace the parabola's.